# Charges and bonding: Ba5Mg4Br18, polymorph S5

Calculated with VASP (r²SCAN+rVV10, r²SCAN and HSE06).

The nominal charges in Ba5Mg4Br18 are Ba +2, Mg +2 and Br -1.

Charges and bonding of Ba5Mg4Br18 in polymorph S5
Structure: S5 (P1), 54 atoms
Method: Bader basins of the density in r²SCAN with rVV10, by critic2

Bader charges (e) and basin volumes (Å³), as each element's mean (± is the change with lighter settings and to HSE06, and at least 0.01)
Ba: +1.58 ± 0.01, nominal charge +2, volume 27.5, sites from +1.56 to +1.61
Mg: +1.67 ± 0.01, nominal charge +2, volume 6.1
Br: -0.81 ± 0.01, nominal charge -1, volume 38.4, sites from -0.85 to -0.78
Nominal charges are assumed with the formula, for every polymorph alike, and need not be this structure's oxidation states

Hirshfeld charges (e), as each element's mean
Ba +0.28, Mg +0.27, Br -0.14

Least density on the line between neighbours (e/Å³), as a mean, with their mean distance and the ELF there
Mg–Br: 0.16 at 2.68 Å, ELF 0.62
Ba–Br: 0.12 at 3.33 Å, ELF 0.08
Ba–Mg: 0.04 at 4.07 Å, ELF 0.03
Only the outer shell of Mg counts in this ELF, which raises it beside that element even where a bond is ionic. A high value there doesn't show covalent bonding.

Range of the smooth density's electrostatic energy at the nuclei, among each element's sites (eV; not core levels: no exchange, correlation or one-centre terms)
Ba 0.90, Mg 0.58, Br 0.84

Wall time and hardware
Rough PBE steps, only to start the orbitals (for the charges), in VASP at 600 eV, 54 atoms of S5 (P1), 4 k-points, 236 bands: 220 s on 16 CPU cores (AMD EPYC)
r²SCAN+rVV10, self-consistent (for the charges), in VASP at 600 eV, 54 atoms of S5 (P1), 4 k-points, 236 bands: 373 s on 16 CPU cores (AMD EPYC)
r²SCAN+rVV10, ELF of converged orbitals (for the charges), in VASP at 600 eV, 54 atoms of S5 (P1), 4 k-points, 236 bands: 16 s on 16 CPU cores (AMD EPYC)
Rough PBE steps, only to start the orbitals (for the charges' error bars), in VASP at 500 eV, 54 atoms of S5 (P1), 2 k-points, 234 bands: 188 s on 16 CPU cores (AMD EPYC)
r²SCAN, self-consistent (for the charges' error bars), in VASP at 500 eV, 54 atoms of S5 (P1), 2 k-points, 234 bands: 318 s on 16 CPU cores (AMD EPYC)
HSE06, self-consistent from converged r²SCAN orbitals (for the charges' error bars), in VASP at 500 eV, 54 atoms of S5 (P1), 2 k-points, 240 bands: 1982 s on 16 CPU cores (AMD EPYC)
Bader basins in critic2, 54 atoms of S5 (P1), grid 120×144×512: 36.1 s with 16 CPU threads (AMD EPYC)
Hirshfeld charges in critic2, 54 atoms of S5 (P1), grid 120×144×512: 41.2 s with 16 CPU threads (AMD EPYC)
